# Inelastic neutron scattering: KRb3Ca6Au2F18, polymorph S5

The nominal charges in KRb3Ca6Au2F18 are K +1, Rb +1, Ca +2, Au +1 and F -1.

Inelastic neutron scattering of polymorph S5: peaks of a powder's coherent one-phonon spectrum at 20 K, from the learned potential's phonons, averaged over Q from 2 to 10 1/Å
A peak is a bin, 0.94 meV wide, that stands over three combined standard errors above the dip between it and any higher one. The search starts after the first bin that lies wholly above 0.1 THz, and at most the ten highest are listed.
| Energy (meV) | THz | S (fm² per meV and atom) | Standard error of S over ten batches of directions |
| --- | --- | --- | --- |
| 7.1 | 1.71 | 0.1530 | ±0.0025 |
| 9.9 | 2.39 | 0.1373 | ±0.0013 |
| 17.4 | 4.21 | 0.0977 | ±0.0015 |
| 27.8 | 6.72 | 0.1055 | ±0.0011 |
| 32.5 | 7.86 | 0.0702 | ±0.0007 |
| 35.3 | 8.54 | 0.0658 | ±0.0010 |
| 40.0 | 9.68 | 0.0532 | ±0.0009 |
| 41.9 | 10.14 | 0.0484 | ±0.0005 |
| 46.6 | 11.28 | 0.0230 | ±0.0006 |
| 51.3 | 12.42 | 0.0142 | ±0.0003 |

Limits and warnings
The bars cover the sampling alone. Incoherent scattering, absorption, scattering by several phonons and the modes' widths are left out, as is which Q and E an instrument can reach.
In S5 47% of the rms force at 600 K isn't harmonic, so its values at that temperature and above are rough.
For K in S5 40% of the rms force isn't harmonic at 300 K, so that element's motion is rough from there.
No separate long-range electric term is added to the phonons, so the splitting of longitudinal from transverse optical modes is missing at Γ and rough near it.

Wall time and hardware
The phonons, the pair distributions and the neutron spectra together, in the learned potential, for S5 (60 atoms in the cell): 128 s on one H100 and 20 CPU cores, both shared with up to five other calculations.
